# Local structure and the atoms' vibrations: Er3Al4O4F13, polymorph S2

The nominal charges in Er3Al4O4F13 are Er +3, Al +3, O -2 and F -1.

Local structure and the atoms' vibrations of polymorph S2: near contacts, from the learned potential's harmonic phonons
Polymorph S2's values are those of ordering S2 (P1, 48 atoms) alone. It stands for 100% of the weight at 300 K, which is its own and that of any other orderings that weren't calculated and are assigned to it. It is periodic, so disorder among the sites isn't included.
| Pair | Contacts in the primitive cell | Mean length (Å) | Static variance (Å²) | Thermal σ² at 20 K (Å²) | At 300 K | Range of lengths (Å) | Range of σ² at 300 K |
| --- | --- | --- | --- | --- | --- | --- | --- |
| Al–O | 16 | 1.852 | 0.0059 | 0.0030 | 0.0038 | 1.705 to 1.989 | 0.0021 to 0.0066 |
| Er–O | 14 | 2.298 | 0.0106 | 0.0031 | 0.0058 | 2.179 to 2.521 | 0.0033 to 0.0130 |
| Al–F | 26 | 1.780 | 0.0030 | 0.0027 | 0.0033 | 1.684 to 1.889 | 0.0022 to 0.0056 |
| Er–F | 27 | 2.232 | 0.0066 | 0.0027 | 0.0048 | 2.143 to 2.528 | 0.0032 to 0.0134 |

The atoms' vibrations in S2, where β is the reduced partition function ratio for a nominal isotope one unit heavier than the element's mean mass
| Element | Kinetic energy at 300 K (meV) | Mean force constant (N/m) | 1000 ln β per mass unit at 300 K | At 600 K |
| --- | --- | --- | --- | --- |
| O | 57.36 | 270 | 42.28 | 11.67 |
| F | 48.08 | 154 | 17.99 | 4.81 |
| Al | 55.68 | 412 | 23.36 | 6.42 |
| Er | 40.85 | 287 | 0.48 | 0.12 |

Limits and warnings
The motion is harmonic, so the peaks are symmetric. These values have no error bar of their own.
No separate long-range electric term is added to the phonons, so the splitting of longitudinal from transverse optical modes is missing at Γ and rough near it.

Wall time and hardware
The phonons, the pair distributions and the neutron spectra together, in the learned potential, for S2 (48 atoms in the cell): 95 s on one H100 and 20 CPU cores, both shared with up to five other calculations.
